# A search for the first reaction for F1-4: Cs5NaSb2O8

Its self-consistent runs, the preliminary ones and those for corrections included. Energies and band edges depend on the cutoff and k-points, and different programs and functionals share no zero
| Program | Functional | Cutoff (eV) | Cell | Å³/atom | k-points | Energy (eV) | Pressure (GPa) | Largest force (eV/Å) |
| --- | --- | --- | --- | --- | --- | --- | --- | --- |
| VASP | r2scan+rvv10 (spin) | 500 | Cs12Sb4O16 | 25.550 | 5 | −564.87356 |  | 0.0951 |
| VASP | r2scan+rvv10 | 600 | Cs12Sb4O16 | 24.922 | 3 | −564.91133 | −0.054 | 0.0094 |
| VASP | r2scan+rvv10 | 600 | Cs12Sb4O16 | 24.922 | 12 | −564.92032 | −0.058 | 0.0087 |
| VASP | r2scan+rvv10 (spin) | 500 | Na6Sb2O8 | 12.112 | 14 | −146.60357 |  | 0.0642 |
| VASP | r2scan+rvv10 | 600 | Na6Sb2O8 | 11.930 | 8 | −146.61776 | −0.022 | 0.0168 |
| VASP | r2scan+rvv10 | 600 | Na6Sb2O8 | 11.930 | 40 | −146.62027 | −0.018 | 0.0121 |
| VASP | r2scan+rvv10 (spin) | 500 | Cs16Sb8O20 | 27.087 | 4 | −812.58089 |  | 0.1561 |
| VASP | r2scan+rvv10 | 600 | Cs16Sb8O20 | 25.998 | 3 | −812.73009 | −0.001 | 0.0113 |
| VASP | r2scan+rvv10 | 600 | Cs16Sb8O20 | 25.998 | 10 | −812.74645 | −0.023 | 0.0215 |
| VASP | r2scan+rvv10 (spin) | 500 | Cs12Sb4O12 | 27.629 | 4 | −533.09168 |  | 0.0519 |
| VASP | r2scan+rvv10 | 600 | Cs12Sb4O12 | 26.754 | 2 | −533.13695 | 0.045 | 0.0040 |
| VASP | r2scan+rvv10 | 600 | Cs12Sb4O12 | 26.754 | 6 | −533.14551 | 0.051 | 0.0033 |
| VASP | r2scan+rvv10 (spin) | 500 | Cs2H2O2 | 18.378 | 17 | −79.61157 |  | 0.0591 |
| VASP | r2scan+rvv10 | 600 | Cs2H2O2 | 17.826 | 12 | −79.62543 | 0.049 | 0.0355 |
| VASP | r2scan+rvv10 | 600 | Cs2H2O2 | 17.826 | 42 | −79.62619 | 0.015 | 0.0340 |
| VASP | r2scan+rvv10 (spin) | 500 | Cs8Na4Sb12O36 | 15.364 | 4 | −842.33531 |  | 0.0736 |
| VASP | r2scan+rvv10 | 600 | Cs8Na4Sb12O36 | 15.153 | 2 | −842.37793 | 0.029 | 0.0109 |
| VASP | r2scan+rvv10 | 600 | Cs8Na4Sb12O36 | 15.153 | 4 | −842.39446 | 0.076 | 0.0135 |
